# More states and competing phases in DFT: Se4Si3Cl4

DFT here is VASP in r²SCAN+rVV10.

SiSeCl2, as DFT relaxed it:
P21/c; a 9.180, b 7.488, c 6.223, α 90.0, β 91.5, γ 90.0
Si 4e 0.263 0.632 0.245
Se 4e 0.168 0.877 0.078
Cl 4e 0.484 0.868 0.747
Cl 4e 0.190 0.400 0.108
Se has 2 Si at 2.27 Å; Si–Cl contacts of 2.03–2.04 Å.

The relaxation of SiSeCl2 on the coarser k-mesh, printed by the script:
step   energy/eV  volume/Å³  force/(eV/Å)  pressure/GPa  cycles
   1   -155.0247    423.584        0.1618         0.736       8
   2  -155.02472    432.109        0.1584         0.501      10
   3  -155.03564    427.588        0.0053         0.057      10

VASP's OSZICAR for SiSeCl2, on the final 4×3×3 k-mesh:
       N       E                     dE             d eps       ncg     rms          rms(c)
DAV:   1    -0.155072454035E+03   -0.15507E+03   -0.25246E+00  2014   0.747E+00    0.410E+00
DAV:   2    -0.155035967803E+03    0.36486E-01   -0.88372E-02  2288   0.120E+00    0.275E+00
DAV:   3    -0.155037680220E+03   -0.17124E-02   -0.65972E-02  2202   0.779E-01    0.238E-01
DAV:   4    -0.155035309290E+03    0.23709E-02   -0.10251E-02  2152   0.374E-01    0.117E-01
DAV:   5    -0.155035354993E+03   -0.45703E-04   -0.15792E-03  2394   0.114E-01    0.710E-02
DAV:   6    -0.155035356349E+03   -0.13565E-05   -0.18501E-04  2288   0.455E-02    0.252E-02
DAV:   7    -0.155035356748E+03   -0.39870E-06   -0.15643E-05  2048   0.170E-02
   1 F= -.15503536E+03 E0= -.15503536E+03  d E =-.491274E-12

Si2Se3Cl2, as DFT relaxed it:
Cc; a 6.373, b 19.836, c 6.195, α 90.0, β 103.6, γ 90.0
Si 4a 0.384 0.656 0.258
Si 4a 0.133 0.546 0.022
Se 4a 0.000 0.942 0.642
Se 4a 0.500 0.951 0.146
Se 4a 0.521 0.853 0.636
Cl 4a 0.501 0.739 0.127
Cl 4a 0.484 0.666 0.595
Se has 2 Si at 2.27–2.29 Å; Si–Cl contacts of 2.04 Å.

The relaxation of Si2Se3Cl2 on the coarser k-mesh, printed by the script:
step   energy/eV  volume/Å³  force/(eV/Å)  pressure/GPa  cycles
   1  -154.46751    375.813        0.2271         0.767       8
   2  -154.46908    383.377         0.227         0.526      12
   3  -154.47939    380.603        0.0071         0.034      10

VASP's OSZICAR for Si2Se3Cl2, on the final 4×4×3 k-mesh:
       N       E                     dE             d eps       ncg     rms          rms(c)
DAV:   1    -0.154516250091E+03   -0.15452E+03   -0.20429E+00  3007   0.700E+00    0.357E+00
DAV:   2    -0.154479123016E+03    0.37127E-01   -0.85989E-02  3348   0.124E+00    0.243E+00
DAV:   3    -0.154482000000E+03   -0.28770E-02   -0.63382E-02  3365   0.781E-01    0.267E-01
DAV:   4    -0.154479333452E+03    0.26665E-02   -0.11205E-02  3129   0.408E-01    0.129E-01
DAV:   5    -0.154479432865E+03   -0.99412E-04   -0.11966E-03  3544   0.110E-01    0.668E-02
DAV:   6    -0.154479427325E+03    0.55396E-05   -0.78128E-05  3481   0.366E-02    0.259E-02
DAV:   7    -0.154479429083E+03   -0.17573E-05   -0.14336E-05  3129   0.156E-02
   1 F= -.15447943E+03 E0= -.15447943E+03  d E =-.671618E-11

Si5Se6Cl8, as DFT relaxed it:
P1; a 6.645, b 8.931, c 9.889, α 68.0, β 81.1, γ 82.7
Si 0.725 0.920 0.545
Si 0.532 0.279 0.596
Si 0.621 0.596 0.581
Si 0.260 0.690 0.051
Si 0.731 0.091 0.152
Se 0.716 0.470 0.415
Se 0.430 0.839 0.513
Se 0.709 0.041 0.712
Se 0.904 0.675 0.635
Se 0.437 0.403 0.761
Se 0.890 0.098 0.335
Cl 0.282 0.236 0.520
Cl 0.895 0.235 0.967
Cl 0.436 0.183 0.160
Cl 0.192 0.903 0.891
Cl 0.228 0.717 0.247
Cl 0.069 0.526 0.060
Cl 0.551 0.610 0.002
Cl 0.731 0.869 0.141
Se has 2 Si at 2.25–2.30 Å; Si–Cl contacts of 2.02–2.06 Å.

The relaxation of Si5Se6Cl8 on the coarser k-mesh, printed by the script:
step   energy/eV  volume/Å³  force/(eV/Å)  pressure/GPa  cycles
   1   -193.3878    532.175        0.2248         0.691       8
   2  -193.38689    542.884        0.2192         0.489      10
   3  -193.40181    535.811        0.0069         0.053      10

VASP's OSZICAR for Si5Se6Cl8, on the final 4×3×3 k-mesh:
       N       E                     dE             d eps       ncg     rms          rms(c)
DAV:   1    -0.193446572779E+03   -0.19345E+03   -0.28810E+00  3080   0.745E+00    0.433E+00
DAV:   2    -0.193403057441E+03    0.43515E-01   -0.11827E-01  3440   0.125E+00    0.293E+00
DAV:   3    -0.193405504690E+03   -0.24472E-02   -0.72809E-02  3520   0.763E-01    0.308E-01
DAV:   4    -0.193403003884E+03    0.25008E-02   -0.11262E-02  3352   0.354E-01    0.147E-01
DAV:   5    -0.193403071303E+03   -0.67419E-04   -0.13525E-03  3848   0.100E-01    0.794E-02
DAV:   6    -0.193403069237E+03    0.20662E-05   -0.11258E-04  3608   0.358E-02    0.328E-02
DAV:   7    -0.193403067435E+03    0.18022E-05   -0.17766E-05  3280   0.171E-02
   1 F= -.19340307E+03 E0= -.19340307E+03  d E =-.344554E-11

Si3Cl8, as DFT relaxed it:
F-43c; a 16.964, b 16.964, c 16.964, α 90.0, β 90.0, γ 90.0
Si 8a 0.000 0.000 0.000
Si 32e 0.170 0.330 0.670
Si 8b 0.250 0.250 0.750
Cl 32e 0.431 0.069 0.431
Cl 96h 0.075 0.367 0.732
Si–Cl contacts of 2.02–2.04 Å; Si–Si contacts of 2.34 Å.

The relaxation of Si3Cl8 on the coarser k-mesh, printed by the script:
step   energy/eV  volume/Å³  force/(eV/Å)  pressure/GPa  cycles
   1  -345.46056   1519.681        0.0399        -0.672       8
   2  -345.57805    1489.49        0.0339        -0.667      11
   3   -345.7755   1439.204        0.0232        -0.638      10
   4  -345.96535   1390.063         0.015        -0.592      10
   5  -346.13774   1342.053        0.0145        -0.499      10
   6  -346.27758   1295.162        0.0168        -0.352       9
   7  -346.36814   1249.376        0.0143        -0.138       9
   8  -346.38772   1208.649        0.0058         0.134       9
   9  -346.38938   1220.524        0.0039         0.047      10

VASP's OSZICAR for Si3Cl8, on the final 3×3×3 k-mesh:
       N       E                     dE             d eps       ncg     rms          rms(c)
DAV:   1    -0.346425297561E+03   -0.34643E+03   -0.75583E+00  1532   0.830E+00    0.772E+00
DAV:   2    -0.346390464488E+03    0.34833E-01   -0.20239E-01  1808   0.103E+00    0.503E+00
DAV:   3    -0.346388671673E+03    0.17928E-02   -0.77801E-02  1732   0.578E-01    0.222E-01
DAV:   4    -0.346388206668E+03    0.46501E-03   -0.44687E-03  1736   0.165E-01    0.171E-01
DAV:   5    -0.346388219797E+03   -0.13129E-04   -0.68688E-04  1788   0.538E-02    0.984E-02
DAV:   6    -0.346388265590E+03   -0.45793E-04   -0.99126E-05  1784   0.237E-02    0.293E-02
DAV:   7    -0.346388274241E+03   -0.86512E-05   -0.11046E-05  1192   0.939E-03
   1 F= -.34638827E+03 E0= -.34638827E+03  d E =-.261286E-14

SiCl3, as DFT relaxed it:
C2/m; a 6.192, b 10.707, c 7.168, α 90.0, β 108.3, γ 90.0
Si 4i 0.450 0.000 0.330
Cl 4i 0.738 0.000 0.250
Cl 8j 0.263 0.844 0.224
Si–Si contacts of 2.32 Å; Si–Cl contacts of 2.03–2.04 Å.

The relaxation of SiCl3 on the coarser k-mesh, printed by the script:
step  energy/eV  volume/Å³  force/(eV/Å)  pressure/GPa  cycles
   1  -62.69482    248.623        0.0404        -0.541       8
   2  -62.70985    243.683        0.0336        -0.457       9
   3  -62.74384    229.401        0.0517        -0.056      11
   4    -62.746    223.345        0.0232         0.181       9
   5  -62.74672    225.585        0.0043          0.07       9

VASP's OSZICAR for SiCl3, on the final 5×5×4 k-mesh:
       N       E                     dE             d eps       ncg     rms          rms(c)
DAV:   1    -0.627559943273E+02   -0.62756E+02   -0.13217E+00  2586   0.765E+00    0.322E+00
DAV:   2    -0.627477984716E+02    0.81959E-02   -0.45746E-02  2944   0.113E+00    0.219E+00
DAV:   3    -0.627472762406E+02    0.52223E-03   -0.23022E-02  2964   0.647E-01    0.147E-01
DAV:   4    -0.627468336735E+02    0.44257E-03   -0.18896E-03  3168   0.219E-01    0.960E-02
DAV:   5    -0.627468169120E+02    0.16761E-04   -0.30551E-04  3080   0.714E-02    0.375E-02
DAV:   6    -0.627468229742E+02   -0.60622E-05   -0.17227E-05  3216   0.201E-02    0.125E-02
DAV:   7    -0.627468250024E+02   -0.20282E-05   -0.40494E-06  2278   0.117E-02
   1 F= -.62746825E+02 E0= -.62746825E+02  d E =-.885758E-24

SiCl2, as DFT relaxed it:
P212121; a 3.958, b 6.474, c 12.693, α 90.0, β 90.0, γ 90.0
Si 4a 0.497 0.345 0.513
Cl 4a 0.498 0.583 0.407
Cl 4a 0.497 0.452 0.664
Si–Si contacts of 2.35 Å; Si–Cl contacts of 2.05 Å.

The relaxation of SiCl2 on the coarser k-mesh, printed by the script:
step  energy/eV  volume/Å³  force/(eV/Å)  pressure/GPa  cycles
   1  -94.40968    382.001        0.0542        -0.492       8
   2   -94.4415    374.402        0.0553        -0.433      10
   3  -94.50111    360.475        0.0637        -0.311      11
   4  -94.55384    346.514        0.0768        -0.134       9
   5  -94.59136    332.208        0.0836         0.138      11
   6  -94.60056    322.026        0.0488         0.287      10
   7  -94.60243    325.236        0.0095         0.092      11

VASP's OSZICAR for SiCl2, on the final 6×4×2 k-mesh:
       N       E                     dE             d eps       ncg     rms          rms(c)
DAV:   1    -0.946493914564E+02   -0.94649E+02   -0.19688E+00  2752   0.733E+00    0.408E+00
DAV:   2    -0.946449407474E+02    0.44507E-02   -0.51909E-02  3344   0.939E-01    0.268E+00
DAV:   3    -0.946443229776E+02    0.61777E-03   -0.16758E-02  3208   0.521E-01    0.128E-01
DAV:   4    -0.946442925363E+02    0.30441E-04   -0.14495E-03  3200   0.158E-01    0.773E-02
DAV:   5    -0.946442841135E+02    0.84228E-05   -0.14686E-04  3448   0.458E-02    0.451E-02
DAV:   6    -0.946442950337E+02   -0.10920E-04   -0.21922E-05  3112   0.186E-02    0.121E-02
DAV:   7    -0.946442974856E+02   -0.24519E-05   -0.25051E-06  2120   0.843E-03
   1 F= -.94644297E+02 E0= -.94644297E+02  d E =-.421948E-15
